# A search for the voltage window for F1-1: K3RbV8Ag3AuO24

Its self-consistent runs, the preliminary ones and those for corrections included. Energies and band edges depend on the cutoff and k-points, and different programs and functionals share no zero
| Program | Functional | Cutoff (eV) | Cell | Å³/atom | k-points | Energy (eV) | Pressure (GPa) | Largest force (eV/Å) |
| --- | --- | --- | --- | --- | --- | --- | --- | --- |
| VASP | r2scan+rvv10 (spin) | 500 | Ag2Au2O4 | 14.526 | 18 | −161.27386 |  | 0.0657 |
| VASP | r2scan+rvv10 | 600 | Ag2Au2O4 | 14.085 | 11 | −161.33300 | 0.041 | 0.0013 |
| VASP | r2scan+rvv10 | 600 | Ag2Au2O4 | 14.103 | 18 | −161.32887 | −0.028 | 0.0041 |
| VASP | r2scan+rvv10 | 600 | Ag2Au2O4 | 14.103 | 66 | −161.33318 | −0.001 | 0.0076 |
| VASP | r2scan+rvv10 | 600 | Ag2Au2O4 | 14.103 | 63 | −161.33326 | 0.000 | 0.0076 |
| VASP | r2scan+rvv10 (spin) | 500 | V4Ag4O12 | 12.446 | 9 | −245.12020 |  | 0.6026 |
| VASP | r2scan+rvv10 | 600 | V4Ag4O12 | 12.219 | 6 | −245.32517 | 0.113 | 0.0367 |
| VASP | r2scan+rvv10 | 600 | V4Ag4O12 | 12.219 | 33 | −245.32149 | 0.077 | 0.0368 |
| VASP | r2scan+rvv10 (spin) | 500 | K3V5O14 | 14.844 | 8 | −240.78614 |  | 0.8259 |
| VASP | r2scan+rvv10 | 600 | K3V5O14 | 14.301 | 6 | −240.95703 | −0.049 | 0.0113 |
| VASP | r2scan+rvv10 | 600 | K3V5O14 | 14.301 | 16 | −240.95821 | −0.031 | 0.0108 |
| VASP | r2scan+rvv10 (spin) | 500 | Rb3V5O14 | 15.825 | 8 | −264.05617 |  | 0.8256 |
| VASP | r2scan+rvv10 | 600 | Rb3V5O14 | 15.197 | 4 | −264.22928 | −0.039 | 0.0121 |
| VASP | r2scan+rvv10 | 600 | Rb3V5O14 | 15.197 | 16 | −264.22992 | −0.022 | 0.0150 |
| VASP | r2scan+rvv10 (spin) | 500 | K2V4Ag2O12 | 14.978 | 9 | −230.82541 |  | 0.5383 |
| VASP | r2scan+rvv10 | 600 | K2V4Ag2O12 | 14.632 | 6 | −231.00874 | −0.023 | 0.0304 |
| VASP | r2scan+rvv10 | 600 | K2V4Ag2O12 | 14.632 | 24 | −231.00837 | −0.032 | 0.0303 |
| VASP | r2scan+rvv10 (spin) | 500 | Ag1Au1 | 17.604 | 24 | −68.32530 |  | 0.0000 |
| VASP | r2scan+rvv10 | 600 | Ag1Au1 | 17.096 | 60 | −68.33997 | −0.061 | 0.0000 |
| VASP | r2scan+rvv10 (spin) | 500 | Ag1Au1 | 17.096 | 120 | −68.32110 |  | 0.0000 |
| VASP | r2scan+rvv10 | 500 | Ag1Au1 | 17.096 | 120 | −68.32110 |  | 0.0000 |
| VASP | r2scan+rvv10 | 600 | Ag1Au1 | 17.096 | 275 | −68.34628 | −0.111 | 0.0000 |
| VASP | r2scan+rvv10 (spin) | 500 | Li6V2O8 | 10.429 | 12 | −143.33519 |  | 0.3984 |
| VASP | r2scan+rvv10 | 600 | Li6V2O8 | 10.380 | 10 | −143.42132 | −0.054 | 0.0225 |
| VASP | r2scan+rvv10 | 600 | Li6V2O8 | 10.380 | 30 | −143.42127 | −0.155 | 0.0227 |
| VASP | r2scan+rvv10 (spin) | 500 | Ag4Au3 | 17.611 | 16 | −224.06840 |  | 0.0350 |
| VASP | r2scan+rvv10 | 600 | Ag4Au3 | 17.110 | 21 | −223.78952 | 0.027 | 0.0051 |
| VASP | r2scan+rvv10 (spin) | 500 | Ag4Au3 | 17.110 | 47 | −223.76349 |  | 0.0638 |
| VASP | r2scan+rvv10 | 500 | Ag4Au3 | 17.110 | 47 | −223.76349 |  | 0.0604 |
| VASP | r2scan+rvv10 | 600 | Ag4Au3 | 17.110 | 83 | −223.83519 | −0.190 | 0.0637 |
| VASP | r2scan+rvv10 (spin) | 500 | Ag4Au6 | 17.627 | 8 | −371.96449 |  | 0.0350 |
| VASP | r2scan+rvv10 | 600 | Ag4Au6 | 17.082 | 12 | −372.35796 | 0.161 | 0.0030 |
| VASP | r2scan+rvv10 (spin) | 500 | Ag4Au6 | 17.082 | 28 | −372.26657 |  | 0.0187 |
| VASP | r2scan+rvv10 | 500 | Ag4Au6 | 17.082 | 28 | −372.26657 |  | 0.0211 |
| VASP | r2scan+rvv10 | 600 | Ag4Au6 | 17.082 | 44 | −372.32102 | 0.357 | 0.0327 |
| VASP | r2scan+rvv10 (spin) | 500 | V2Ag6O8 | 14.434 | 9 | −210.65003 |  | 0.3415 |
| VASP | r2scan+rvv10 | 600 | V2Ag6O8 | 14.088 | 6 | −210.84036 | 0.165 | 0.0288 |
| VASP | r2scan+rvv10 | 600 | V2Ag6O8 | 14.088 | 34 | −210.84067 | 0.189 | 0.0289 |
| VASP | r2scan+rvv10 (spin) | 500 | K4V4O12 | 15.663 | 8 | −216.45927 |  | 0.6091 |
| VASP | r2scan+rvv10 | 600 | K4V4O12 | 15.178 | 6 | −216.59901 | −0.028 | 0.0071 |
| VASP | r2scan+rvv10 | 600 | K4V4O12 | 15.178 | 22 | −216.59818 | −0.029 | 0.0053 |
| VASP | r2scan+rvv10 (spin) | 500 | Rb2V6O16 | 13.781 | 8 | −280.36729 |  | 0.9606 |
| VASP | r2scan+rvv10 | 600 | Rb2V6O16 | 13.320 | 6 | −280.58327 | 0.001 | 0.0090 |
| VASP | r2scan+rvv10 | 600 | Rb2V6O16 | 13.320 | 24 | −280.58358 | 0.026 | 0.0091 |
